# Local structure and the atoms' vibrations: KGdAl8O14, polymorph F2

The nominal charges in KGdAl8O14 are K +1, Gd +3, Al +3 and O -2.

Local structure and the atoms' vibrations of polymorph F2: near contacts, from the learned potential's harmonic phonons
Polymorph F2 is an ensemble of orderings, and the values are those of ordering F2-1 (C2, 48 atoms) alone. It stands for 90% of the weight at 300 K, which is its own and that of any other orderings that weren't calculated and are assigned to it. It is periodic, so disorder among the sites isn't included.
| Pair | Contacts in the primitive cell | Mean length (Å) | Static variance (Å²) | Thermal σ² at 20 K (Å²) | At 300 K | Range of lengths (Å) | Range of σ² at 300 K |
| --- | --- | --- | --- | --- | --- | --- | --- |
| Al–O | 80 | 1.843 | 0.0064 | 0.0028 | 0.0036 | 1.738 to 2.007 | 0.0023 to 0.0080 |
| K–O from 2.69 Å | 14 | 2.761 | 0.0030 | 0.0054 | 0.0117 | 2.685 to 2.872 | 0.0092 to 0.0169 |
| K–O from 3.07 Å | 4 | 3.093 | 0.0004 | 0.0083 | 0.0263 | 3.073 to 3.113 | 0.0232 to 0.0295 |
| Gd–O from 2.35 Å | 16 | 2.567 | 0.0108 | 0.0048 | 0.0149 | 2.350 to 2.693 | 0.0065 to 0.0237 |
| Gd–O from 2.90 Å | 2 | 2.905 | 0.0000 | 0.0128 | 0.0844 | 2.905 to 2.905 | 0.0844 to 0.0844 |
| K–Al from 3.23 Å | 16 | 3.276 | 0.0012 | 0.0042 | 0.0102 | 3.234 to 3.340 | 0.0073 to 0.0123 |
| K–Al from 4.25 Å | 12 | 4.272 | 0.0002 | 0.0044 | 0.0110 | 4.253 to 4.294 | 0.0103 to 0.0118 |

The atoms' vibrations in ordering F2-1, where β is the reduced partition function ratio for a nominal isotope one unit heavier than the element's mean mass
| Element | Kinetic energy at 300 K (meV) | Mean force constant (N/m) | 1000 ln β per mass unit at 300 K | At 600 K |
| --- | --- | --- | --- | --- |
| O | 58.64 | 295 | 45.20 | 12.65 |
| Al | 55.59 | 412 | 23.23 | 6.41 |
| K | 40.82 | 65 | 1.97 | 0.50 |
| Gd | 39.90 | 147 | 0.27 | 0.07 |

Limits and warnings
Ordering F2-2 gives no value. In the learned potential 0.50% of its harmonic modes are imaginary beyond 0.3i THz, down to 1.94i THz, in a supercell of 3456 atoms. Most of those modes are interpolated between the supercell's own wave vectors. At q = (1/2, −1/2, −1/2) in the conventional cell's reciprocal axes, interpolation gives 1.96i THz, and a supercell that holds that wave vector gives 1.95i THz. So the structure may distort when cold. Values that start from harmonic phonons are given only where that share is at most 0.3%. Thermal motion may still hold the structure, which only dynamics can show.
The motion is harmonic, so the peaks are symmetric. These values have no error bar of their own.
The potential has no spins, so magnetic order, its heat capacity and its coupling to the lattice are left out.
For Gd in ordering F2-1 53% of the rms force isn't harmonic at 600 K, so that element's motion is rough from there.
No separate long-range electric term is added to the phonons, so the splitting of longitudinal from transverse optical modes is missing at Γ and rough near it.
Neutrons are strongly absorbed by natural Gd, and that absorption is left out.

Wall time and hardware
The phonons, the pair distributions and the neutron spectra together, in the learned potential, for ordering F2-1 (48 atoms in the cell): 136 s on one H100 and 20 CPU cores, both shared with up to five other calculations.
